# Ordering by a cluster expansion and Monte Carlo: Cs3MgZnNiF9

DFT here is VASP in r²SCAN+rVV10.

## The cells

The lattice of Cs3MgZnNiF9 (F1), in its primitive cell (Å, degrees and fractional coordinates), with the shared sites' fillings Mg 0.333, Ni 0.333, Zn 0.333
R-3m; a 6.109, b 6.109, c 8.182, α 90.0, β 111.9, γ 120.0
F 0.500 0.500 0.500
F 1.000 0.000 0.500
F 0.500 1.000 0.500
F 0.977 0.775 0.178
F 0.403 0.201 0.178
F 0.977 0.201 0.178
F 0.023 0.225 0.822
F 0.597 0.799 0.822
F 0.023 0.799 0.822
Mg/Ni/Zn 0.756 0.878 0.635
Mg/Ni/Zn 0.244 0.122 0.365
Mg/Ni/Zn 0.000 0.000 1.000
Cs 0.426 0.713 0.140
Cs 1.000 0.500 0.500
Cs 0.574 0.287 0.860

The last line of VASP's OSZICAR on the fine mesh, in eV for the primitive cell
O2, 30 atoms: 1 F= -.34840760E+03 E0= -.34840760E+03  d E =-.164972E-17  mag=     3.9997
O3, 30 atoms: 1 F= -.34840752E+03 E0= -.34840752E+03  d E =-.109700E-29  mag=     4.0001
O4, 15 atoms: 1 F= -.17420320E+03 E0= -.17420320E+03  d E =-.537756E-90  mag=     2.0000
F1-200, 60 atoms: 1 F= -.69669045E+03 E0= -.69669045E+03  d E =-.132536E-56  mag=     8.0001
F1-66, 60 atoms: 1 F= -.69666725E+03 E0= -.69666725E+03  d E =-.267007E-60  mag=     8.0001
O10, 30 atoms: 1 F= -.34826860E+03 E0= -.34826860E+03  d E =-.126048E-30  mag=     4.0000
O12, 30 atoms: 1 F= -.34826630E+03 E0= -.34826630E+03  d E =-.168122E-26  mag=     4.0001
O13, 30 atoms: 1 F= -.34826435E+03 E0= -.34826435E+03  d E =-.811448E-37  mag=     4.0000
O14, 30 atoms: 1 F= -.34824805E+03 E0= -.34824805E+03  d E =-.143900E-42  mag=     4.0005
F1-SQS, 60 atoms: 1 F= -.69632962E+03 E0= -.69632962E+03  d E =-.194647E-18  mag=     7.9989
O18, 15 atoms: 1 F= -.17405723E+03 E0= -.17405723E+03  d E =-.829692-103  mag=     2.0000
O19, 15 atoms: 1 F= -.17405260E+03 E0= -.17405260E+03  d E =-.298712E-40  mag=     1.9999

Orderings in DFT, in meV per atom from the lowest. Those without an earlier name are named O with their rank
| Ordering | Atoms | Space group | Volume (Å³/atom) | Gap in r²SCAN+rVV10 (eV) | DFT | Predicted with it left out |
| --- | --- | --- | --- | --- | --- | --- |
| F1-8 | 30 | C2/m | 15.87 | 3.655 | 0.00 | 0.07 |
| O2 | 30 | P2/m | 15.88 | 3.620 | 0.03 | −0.03 |
| O3 | 30 | C2/m | 15.88 | 3.645 | 0.04 | 0.12 |
| O4 | 15 | R3m | 15.86 | 3.652 | 0.07 | −0.07 |
| S5 | 30 | P2_1/m | 15.88 | 3.647 | 0.08 | 0.02 |
| F1-200 | 60 | P1 | 15.85 | 3.267 | 2.11 | 2.05 |
| O7 | 60 | P1 | 15.86 | 3.249 | 2.32 | 2.30 |
| F1-66 | 60 | P1 | 15.90 | 3.265 | 2.50 | 2.51 |
| O9 | 60 | P1 | 15.89 | 3.265 | 2.53 | 2.50 |
| O10 | 30 | R3m | 15.87 | 3.220 | 4.67 | 4.36 |
| O11 | 60 | P1 | 15.89 | 3.205 | 4.74 | 4.89 |
| O12 | 30 | Cm | 15.87 | 3.318 | 4.74 | 5.06 |
| O13 | 30 | Pm | 15.87 | 3.306 | 4.81 | 4.56 |
| O14 | 30 | Pm | 15.91 | 3.261 | 5.35 | 5.43 |
| O15 | 60 | P1 | 15.89 | 3.231 | 5.36 | 5.45 |
| O16 | 60 | P1 | 15.92 | 3.217 | 7.73 | 7.75 |
| F1-SQS | 60 | P1 | 15.91 | 3.044 | 8.13 | 7.66 |
| O18 | 15 | R3m | 15.85 | 3.554 | 9.80 | 9.76 |
| O19 | 15 | R3m | 15.93 | 3.473 | 10.11 | 10.13 |

## The lowest new orderings as DFT relaxed them

O2: a 6.110, b 8.173, c 10.203, α 110.8, β 90.0, γ 90.0
F 0.500 0.999 0.500
F 0.746 0.752 0.254
F 0.746 0.246 0.747
F 0.000 0.971 0.797
F 0.288 0.691 0.512
F 0.712 0.691 0.512
F 0.000 0.027 0.204
F 0.712 0.307 0.488
F 0.288 0.307 0.488
Mg 0.500 0.253 0.619
Mg 0.500 0.745 0.381
Ni 0.000 0.999 0.000
Cs 0.500 0.922 0.789
Cs 0.000 0.999 0.500
Cs 0.500 0.076 0.212
F 0.000 0.499 0.000
F 0.254 0.246 0.747
F 0.254 0.752 0.254
F 0.500 0.480 0.299
F 0.784 0.188 0.012
F 0.216 0.188 0.012
F 0.500 0.518 0.701
F 0.216 0.809 0.988
F 0.784 0.809 0.988
Zn 0.000 0.756 0.126
Zn 0.000 0.242 0.874
Ni 0.500 0.499 0.500
Cs 0.000 0.424 0.288
Cs 0.500 0.499 0.000
Cs 0.000 0.574 0.712
Energy 0.03 meV per atom.

O3: a 6.104, b 8.176, c 10.582, α 102.5, β 90.0, γ 111.9
F 0.747 0.499 0.755
F 0.997 0.500 0.500
F 0.998 0.500 1.000
F 0.088 0.180 0.888
F 0.369 0.176 0.602
F 0.802 0.176 0.602
F 0.409 0.823 0.613
F 0.119 0.818 0.900
F 0.695 0.818 0.900
Mg 0.815 0.634 0.942
Zn 0.681 0.367 0.564
Ni 0.497 0.000 0.500
Cs 0.565 0.134 0.856
Cs 0.248 0.501 0.749
Cs 0.928 0.862 0.644
F 0.248 0.501 0.245
F 0.498 0.500 0.000
F 0.497 0.500 0.500
F 0.586 0.177 0.387
F 0.877 0.182 0.100
F 0.301 0.182 0.100
F 0.908 0.820 0.112
F 0.626 0.824 0.398
F 0.193 0.824 0.398
Zn 0.314 0.633 0.436
Mg 0.181 0.366 0.058
Ni 0.998 0.000 0.000
Cs 0.067 0.138 0.356
Cs 0.747 0.499 0.251
Cs 0.431 0.866 0.144
Energy 0.04 meV per atom.

O4: a 6.104, b 6.104, c 8.174, α 90.0, β 111.9, γ 120.0
F 0.007 0.003 0.502
F 0.498 0.495 0.502
F 0.498 0.003 0.502
F 0.596 0.798 0.826
F 0.028 0.230 0.826
F 0.028 0.798 0.826
F 0.406 0.203 0.184
F 0.981 0.778 0.184
F 0.981 0.203 0.184
Mg 0.245 0.122 0.367
Zn 0.755 0.878 0.633
Ni 0.002 0.001 0.003
Cs 0.579 0.290 0.869
Cs 0.004 0.502 0.506
Cs 0.427 0.714 0.141
Energy 0.07 meV per atom.

O10: a 6.100, b 6.100, c 15.186, α 101.6, β 101.6, γ 60.0
F 0.756 0.248 0.248
F 0.248 0.756 0.248
F 0.248 0.248 0.248
F 0.315 0.889 0.089
F 0.889 0.315 0.089
F 0.889 0.889 0.089
F 0.181 0.616 0.410
F 0.616 0.181 0.410
F 0.616 0.616 0.410
Zn 0.439 0.439 0.314
Mg 0.062 0.062 0.181
Zn 0.501 0.501 0.499
Cs 0.357 0.357 0.066
Cs 0.751 0.751 0.249
Cs 0.145 0.145 0.430
F 0.249 0.754 0.750
F 0.754 0.249 0.750
F 0.754 0.754 0.750
F 0.820 0.388 0.591
F 0.388 0.820 0.591
F 0.388 0.388 0.591
F 0.688 0.113 0.909
F 0.113 0.688 0.909
F 0.113 0.113 0.909
Mg 0.941 0.941 0.817
Ni 0.563 0.563 0.682
Ni 0.001 0.001 0.999
Cs 0.858 0.858 0.570
Cs 0.252 0.252 0.750
Cs 0.645 0.645 0.930
Energy 4.67 meV per atom.

O12: a 6.098, b 8.184, c 10.565, α 102.4, β 90.0, γ 111.9
F 0.250 0.504 0.254
F 0.498 0.503 0.500
F 0.504 0.502 0.999
F 0.907 0.818 0.112
F 0.197 0.822 0.400
F 0.622 0.822 0.400
F 0.589 0.182 0.388
F 0.307 0.182 0.103
F 0.872 0.182 0.103
Zn 0.185 0.373 0.063
Mg 0.317 0.637 0.441
Ni 0.499 0.002 0.500
Cs 0.430 0.863 0.144
Cs 0.748 0.500 0.251
Cs 0.067 0.138 0.357
F 0.749 0.502 0.751
F 0.995 0.502 0.999
F 0.002 0.503 0.500
F 0.409 0.822 0.612
F 0.693 0.818 0.898
F 0.122 0.818 0.898
F 0.089 0.181 0.885
F 0.803 0.182 0.602
F 0.375 0.182 0.602
Ni 0.681 0.366 0.561
Mg 0.816 0.636 0.938
Zn 0.999 0.002 0.001
Cs 0.928 0.860 0.643
Cs 0.248 0.499 0.749
Cs 0.567 0.137 0.856
Energy 4.74 meV per atom.

O13: a 6.103, b 8.184, c 10.203, α 110.9, β 90.0, γ 90.0
F 0.500 0.998 0.499
F 0.753 0.746 0.249
F 0.755 0.252 0.753
F 0.000 0.980 0.797
F 0.286 0.690 0.511
F 0.714 0.690 0.511
F 0.000 0.018 0.204
F 0.716 0.310 0.488
F 0.284 0.310 0.488
Zn 0.500 0.254 0.625
Ni 0.500 0.739 0.377
Zn 0.000 0.999 0.001
Cs 0.500 0.925 0.787
Cs 0.000 0.998 0.499
Cs 0.500 0.071 0.215
F 0.000 0.499 0.001
F 0.245 0.252 0.753
F 0.247 0.746 0.249
F 0.500 0.474 0.297
F 0.786 0.193 0.011
F 0.214 0.193 0.011
F 0.500 0.527 0.703
F 0.214 0.804 0.989
F 0.786 0.804 0.989
Mg 0.000 0.752 0.122
Mg 0.000 0.246 0.880
Ni 0.500 0.499 0.500
Cs 0.000 0.423 0.288
Cs 0.500 0.500 0.001
Cs 0.000 0.575 0.712
Energy 4.81 meV per atom.

O14: a 6.118, b 8.170, c 10.200, α 110.6, β 90.0, γ 90.0
F 0.753 0.249 0.751
F 0.501 1.000 0.503
F 0.249 0.249 0.751
F 0.715 0.684 0.514
F 0.001 0.978 0.797
F 0.288 0.684 0.514
F 0.785 0.809 0.986
F 0.501 0.523 0.701
F 0.217 0.809 0.986
Ni 0.501 0.258 0.623
Mg 0.001 0.241 0.876
Ni 0.001 0.999 0.999
Cs 0.501 0.928 0.787
Cs 0.001 0.999 0.499
Cs 0.001 0.575 0.714
F 0.251 0.746 0.249
F 0.001 0.494 0.995
F 0.751 0.747 0.249
F 0.213 0.190 0.010
F 0.501 0.470 0.301
F 0.789 0.190 0.010
F 0.289 0.310 0.489
F 0.001 0.023 0.201
F 0.713 0.309 0.489
Zn 0.001 0.751 0.120
Zn 0.501 0.743 0.379
Mg 0.501 0.498 0.501
Cs 0.001 0.423 0.285
Cs 0.501 0.498 0.999
Cs 0.501 0.071 0.211
Energy 5.35 meV per atom.

O18: a 6.093, b 6.093, c 8.189, α 90.0, β 111.8, γ 120.0
F 0.005 0.002 0.502
F 0.500 0.498 0.502
F 0.500 0.002 0.502
F 0.592 0.796 0.821
F 0.025 0.229 0.821
F 0.025 0.796 0.821
F 0.409 0.205 0.186
F 0.981 0.776 0.186
F 0.981 0.205 0.186
Mg 0.247 0.123 0.370
Ni 0.759 0.880 0.639
Zn 0.002 0.001 0.003
Cs 0.577 0.289 0.866
Cs 0.003 0.502 0.505
Cs 0.432 0.716 0.147
Energy 9.80 meV per atom.

O19: a 6.124, b 6.124, c 8.164, α 68.0, β 112.0, γ 120.0
F 0.003 0.504 0.502
F 0.003 1.000 0.502
F 0.499 1.000 0.502
F 0.802 0.774 0.829
F 0.801 0.200 0.830
F 0.228 0.200 0.830
F 0.202 0.225 0.178
F 0.202 0.800 0.178
F 0.777 0.800 0.178
Ni 0.122 0.881 0.362
Zn 0.879 0.123 0.634
Mg 0.001 0.001 0.002
Cs 0.287 0.715 0.858
Cs 0.502 0.501 0.503
Cs 0.715 0.287 0.144
Energy 10.11 meV per atom.

## Every temperature

Canonical Monte Carlo (mchammer), cooling 16 boxes of 12×12×6 cells with 2592 shared sites, for about 27 kept sweeps at each temperature. Energies are from the lowest ordering in DFT, and ± is the standard error over the boxes. Vibrations are left out. The random limit has 6.94 meV per atom (± 0.13 over refits, for its height over the lowest ordering's fitted energy), and an entropy of 0.2197 k per atom, from which the rest is integrated. Its error grows on cooling, and can take it below zero
| T (K) | Energy (meV/atom) | Heat capacity (k per shared site) | Entropy (k/atom) | Free energy (meV/atom) |
| --- | --- | --- | --- | --- |
| 40000 | 6.93 ± 0.01 | 0.000 ± 0.000 | 0.2197 | −750.43 |
| 16000 | 6.79 ± 0.01 | 0.001 ± 0.000 | 0.2196 | −296.05 |
| 9000 | 6.66 ± 0.01 | 0.002 ± 0.000 | 0.2195 | −163.59 |
| 6000 | 6.46 ± 0.01 | 0.005 ± 0.000 | 0.2192 | −106.87 |
| 4000 | 6.20 ± 0.01 | 0.010 ± 0.001 | 0.2186 | −69.14 |
| 3000 | 5.94 ± 0.01 | 0.016 ± 0.001 | 0.2177 | −50.33 |
| 2400 | 5.69 ± 0.01 | 0.025 ± 0.001 | 0.2166 | −39.10 |
| 2000 | 5.43 ± 0.01 | 0.039 ± 0.003 | 0.2152 | −31.66 |
| 1700 | 5.15 ± 0.01 | 0.056 ± 0.004 | 0.2134 | −26.12 |
| 1450 | 4.87 ± 0.01 | 0.087 ± 0.005 | 0.2114 | −21.54 |
| 1200 | 4.46 ± 0.01 | 0.111 ± 0.007 | 0.2077 | −17.02 |
| 1050 | 4.14 ± 0.01 | 0.134 ± 0.012 | 0.2044 | −14.36 |
| 900 | 3.74 ± 0.01 | 0.163 ± 0.009 | 0.1997 | −11.74 |
| 780 | 3.35 ± 0.01 | 0.174 ± 0.014 | 0.1942 | −9.70 |
| 680 | 2.94 ± 0.01 | 0.230 ± 0.018 | 0.1876 | −8.06 |
| 600 | 2.58 ± 0.01 | 0.260 ± 0.017 | 0.1811 | −6.78 |
| 520 | 2.16 ± 0.01 | 0.281 ± 0.021 | 0.1724 | −5.56 |
| 492 | 2.01 ± 0.01 | 0.299 ± 0.022 | 0.1689 | −5.15 |
| 473 | 1.90 ± 0.01 | 0.318 ± 0.019 | 0.1662 | −4.88 |
| 450 | 1.74 ± 0.01 | 0.322 ± 0.015 | 0.1624 | −4.55 |
| 435 | 1.65 ± 0.01 | 0.325 ± 0.017 | 0.1600 | −4.34 |
| 417 | 1.55 ± 0.00 | 0.325 ± 0.017 | 0.1572 | −4.10 |
| 398 | 1.43 ± 0.00 | 0.372 ± 0.021 | 0.1539 | −3.84 |
| 390 | 1.38 ± 0.00 | 0.341 ± 0.015 | 0.1522 | −3.74 |
| 379 | 1.31 ± 0.00 | 0.371 ± 0.015 | 0.1503 | −3.59 |
| 360 | 1.18 ± 0.00 | 0.396 ± 0.017 | 0.1461 | −3.35 |
| 340 | 1.06 ± 0.00 | 0.317 ± 0.019 | 0.1419 | −3.10 |
| 322 | 0.93 ± 0.01 | 0.318 ± 0.036 | 0.1376 | −2.89 |
| 300 | 0.80 ± 0.00 | 0.322 ± 0.026 | 0.1327 | −2.63 |
| 260 | 0.59 ± 0.01 | 0.243 ± 0.032 | 0.1238 | −2.19 |
| 225 | 0.42 ± 0.01 | 0.139 ± 0.022 | 0.1160 | −1.82 |
| 195 | 0.29 ± 0.01 | 0.109 ± 0.019 | 0.1085 | −1.53 |
| 170 | 0.21 ± 0.01 | 0.070 ± 0.015 | 0.1037 | −1.30 |
| 145 | 0.16 ± 0.00 | 0.036 ± 0.007 | 0.1000 | −1.09 |
| 125 | 0.13 ± 0.00 | 0.022 ± 0.005 | 0.0972 | −0.91 |
| 105 | 0.11 ± 0.00 | 0.022 ± 0.006 | 0.0952 | −0.75 |
| 90 | 0.10 ± 0.00 | 0.015 ± 0.006 | 0.0941 | −0.63 |
| 75 | 0.10 ± 0.00 | 0.022 ± 0.009 | 0.0931 | −0.51 |
| 62 | 0.09 ± 0.00 | 0.014 ± 0.004 | 0.0913 | −0.40 |
| 50 | 0.08 ± 0.00 | 0.019 ± 0.007 | 0.0905 | −0.31 |
| 40 | 0.08 ± 0.00 | 0.011 ± 0.002 | 0.0896 | −0.23 |

Order of Mg/Ni/Zn in those boxes. α is the Warren–Cowley parameter of a shell, with its number of neighbours: negative where unlike neighbours are commoner than by chance. The strongest wave's share of the occupations' variance, and the correlation beyond a quarter of the box along each axis (a root mean square), are near 0 without long-range order. Both leave out the order that comes from each element's preference for kinds of site, which the next table has, so they are also 0 in a crystal that is fully ordered in that way
| T (K) | α at 2.70 Å (1.33) | α at 4.05 Å (2) | α at 5.40 Å (0.667) | α at 5.86 Å (4) | α at 6.11 Å (6) | Strongest wave | Far along a | Far along b | Far along c |
| --- | --- | --- | --- | --- | --- | --- | --- | --- | --- |
| 40000 | −0.001 | 0.000 | −0.005 | −0.003 | −0.002 | 0.006 | 0.02 | 0.01 | 0.01 |
| 16000 | 0.000 | −0.002 | 0.000 | 0.000 | 0.001 | 0.006 | 0.01 | 0.02 | 0.01 |
| 9000 | −0.001 | −0.001 | 0.003 | −0.001 | 0.000 | 0.006 | 0.01 | 0.01 | 0.01 |
| 6000 | −0.001 | −0.002 | −0.003 | −0.002 | 0.003 | 0.006 | 0.01 | 0.01 | 0.01 |
| 4000 | −0.002 | 0.002 | 0.002 | −0.006 | 0.005 | 0.006 | 0.02 | 0.01 | 0.01 |
| 3000 | −0.013 | 0.001 | 0.002 | −0.010 | 0.010 | 0.006 | 0.01 | 0.01 | 0.01 |
| 2400 | −0.022 | 0.006 | 0.009 | −0.016 | 0.015 | 0.006 | 0.01 | 0.01 | 0.02 |
| 2000 | −0.028 | 0.007 | 0.006 | −0.023 | 0.023 | 0.006 | 0.01 | 0.01 | 0.02 |
| 1700 | −0.039 | 0.010 | 0.011 | −0.030 | 0.031 | 0.006 | 0.01 | 0.01 | 0.02 |
| 1450 | −0.049 | 0.012 | 0.016 | −0.041 | 0.040 | 0.006 | 0.01 | 0.01 | 0.01 |
| 1200 | −0.070 | 0.023 | 0.030 | −0.061 | 0.060 | 0.006 | 0.01 | 0.01 | 0.01 |
| 1050 | −0.087 | 0.031 | 0.038 | −0.080 | 0.076 | 0.006 | 0.01 | 0.01 | 0.02 |
| 900 | −0.109 | 0.044 | 0.047 | −0.100 | 0.099 | 0.006 | 0.01 | 0.01 | 0.01 |
| 780 | −0.134 | 0.055 | 0.060 | −0.128 | 0.126 | 0.006 | 0.01 | 0.01 | 0.01 |
| 680 | −0.164 | 0.070 | 0.075 | −0.159 | 0.156 | 0.006 | 0.01 | 0.01 | 0.01 |
| 600 | −0.193 | 0.085 | 0.098 | −0.189 | 0.186 | 0.006 | 0.01 | 0.01 | 0.01 |
| 520 | −0.231 | 0.105 | 0.112 | −0.227 | 0.226 | 0.006 | 0.01 | 0.01 | 0.01 |
| 492 | −0.247 | 0.113 | 0.122 | −0.244 | 0.242 | 0.006 | 0.01 | 0.01 | 0.01 |
| 473 | −0.258 | 0.118 | 0.127 | −0.256 | 0.253 | 0.006 | 0.01 | 0.01 | 0.01 |
| 450 | −0.274 | 0.126 | 0.138 | −0.273 | 0.269 | 0.005 | 0.01 | 0.01 | 0.01 |
| 435 | −0.282 | 0.132 | 0.138 | −0.282 | 0.279 | 0.005 | 0.01 | 0.01 | 0.01 |
| 417 | −0.294 | 0.137 | 0.145 | −0.293 | 0.290 | 0.005 | 0.01 | 0.01 | 0.01 |
| 398 | −0.308 | 0.145 | 0.153 | −0.307 | 0.304 | 0.005 | 0.01 | 0.01 | 0.01 |
| 390 | −0.314 | 0.148 | 0.156 | −0.314 | 0.311 | 0.005 | 0.01 | 0.01 | 0.01 |
| 379 | −0.321 | 0.152 | 0.161 | −0.320 | 0.318 | 0.005 | 0.01 | 0.01 | 0.01 |
| 360 | −0.336 | 0.159 | 0.170 | −0.337 | 0.334 | 0.005 | 0.01 | 0.01 | 0.01 |
| 340 | −0.353 | 0.168 | 0.179 | −0.353 | 0.350 | 0.005 | 0.01 | 0.01 | 0.01 |
| 322 | −0.368 | 0.175 | 0.185 | −0.370 | 0.365 | 0.005 | 0.01 | 0.01 | 0.01 |
| 300 | −0.384 | 0.185 | 0.194 | −0.387 | 0.383 | 0.005 | 0.01 | 0.01 | 0.01 |
| 260 | −0.415 | 0.198 | 0.209 | −0.418 | 0.413 | 0.005 | 0.01 | 0.01 | 0.01 |
| 225 | −0.438 | 0.207 | 0.222 | −0.441 | 0.436 | 0.005 | 0.01 | 0.01 | 0.01 |
| 195 | −0.459 | 0.221 | 0.234 | −0.462 | 0.457 | 0.005 | 0.01 | 0.01 | 0.01 |
| 170 | −0.471 | 0.223 | 0.240 | −0.474 | 0.469 | 0.005 | 0.01 | 0.01 | 0.01 |
| 145 | −0.480 | 0.225 | 0.241 | −0.482 | 0.475 | 0.005 | 0.01 | 0.01 | 0.01 |
| 125 | −0.486 | 0.223 | 0.244 | −0.487 | 0.478 | 0.005 | 0.01 | 0.01 | 0.01 |
| 105 | −0.489 | 0.219 | 0.249 | −0.491 | 0.482 | 0.005 | 0.01 | 0.01 | 0.01 |
| 90 | −0.490 | 0.216 | 0.250 | −0.492 | 0.482 | 0.005 | 0.01 | 0.01 | 0.01 |
| 75 | −0.491 | 0.211 | 0.249 | −0.493 | 0.481 | 0.005 | 0.01 | 0.01 | 0.01 |
| 62 | −0.493 | 0.207 | 0.247 | −0.495 | 0.480 | 0.005 | 0.01 | 0.01 | 0.01 |
| 50 | −0.493 | 0.201 | 0.251 | −0.495 | 0.477 | 0.005 | 0.01 | 0.01 | 0.01 |
| 40 | −0.494 | 0.189 | 0.249 | −0.496 | 0.475 | 0.005 | 0.01 | 0.01 | 0.01 |

The three sizes side by side, as 6×4×4 / 6×6×6 / 12×12×6 cells, with about 2667 / 323 / 27 kept sweeps at each temperature. A larger box whose energy stays above a smaller one's may have fallen out of equilibrium, and its entropy is then too high
| T (K) | Energy (meV/atom) | Heat capacity (k per shared site) | Strongest wave of Mg/Ni/Zn |
| --- | --- | --- | --- |
| 40000 | 6.92 / 6.92 / 6.93 | 0.00 / 0.00 / 0.00 | 0.04 / 0.02 / 0.01 |
| 16000 | 6.80 / 6.80 / 6.79 | 0.00 / 0.00 / 0.00 | 0.04 / 0.02 / 0.01 |
| 9000 | 6.66 / 6.65 / 6.66 | 0.00 / 0.00 / 0.00 | 0.04 / 0.02 / 0.01 |
| 6000 | 6.48 / 6.47 / 6.46 | 0.01 / 0.01 / 0.01 | 0.04 / 0.02 / 0.01 |
| 4000 | 6.19 / 6.20 / 6.20 | 0.01 / 0.01 / 0.01 | 0.04 / 0.02 / 0.01 |
| 3000 | 5.94 / 5.95 / 5.94 | 0.02 / 0.02 / 0.02 | 0.04 / 0.02 / 0.01 |
| 2400 | 5.68 / 5.69 / 5.69 | 0.03 / 0.03 / 0.03 | 0.04 / 0.02 / 0.01 |
| 2000 | 5.42 / 5.44 / 5.43 | 0.04 / 0.05 / 0.04 | 0.04 / 0.02 / 0.01 |
| 1700 | 5.16 / 5.16 / 5.15 | 0.06 / 0.06 / 0.06 | 0.04 / 0.02 / 0.01 |
| 1450 | 4.85 / 4.86 / 4.87 | 0.08 / 0.08 / 0.09 | 0.04 / 0.02 / 0.01 |
| 1200 | 4.46 / 4.47 / 4.46 | 0.12 / 0.11 / 0.11 | 0.04 / 0.02 / 0.01 |
| 1050 | 4.14 / 4.13 / 4.14 | 0.14 / 0.14 / 0.13 | 0.04 / 0.02 / 0.01 |
| 900 | 3.74 / 3.74 / 3.74 | 0.17 / 0.17 / 0.16 | 0.04 / 0.02 / 0.01 |
| 780 | 3.34 / 3.33 / 3.35 | 0.21 / 0.22 / 0.17 | 0.04 / 0.02 / 0.01 |
| 680 | 2.94 / 2.94 / 2.94 | 0.24 / 0.25 / 0.23 | 0.04 / 0.02 / 0.01 |
| 600 | 2.57 / 2.59 / 2.58 | 0.30 / 0.29 / 0.26 | 0.04 / 0.02 / 0.01 |
| 520 | 2.15 / 2.15 / 2.16 | 0.32 / 0.32 / 0.28 | 0.04 / 0.02 / 0.01 |
| 492 | 1.98 / 1.99 / 2.01 | 0.33 / 0.33 / 0.30 | 0.04 / 0.02 / 0.01 |
| 473 | 1.88 / 1.88 / 1.90 | 0.34 / 0.34 / 0.32 | 0.04 / 0.02 / 0.01 |
| 450 | 1.73 / 1.75 / 1.74 | 0.35 / 0.35 / 0.32 | 0.04 / 0.02 / 0.01 |
| 435 | 1.64 / 1.66 / 1.65 | 0.36 / 0.37 / 0.32 | 0.04 / 0.02 / 0.01 |
| 417 | 1.54 / 1.55 / 1.55 | 0.37 / 0.36 / 0.33 | 0.04 / 0.02 / 0.01 |
| 398 | 1.42 / 1.42 / 1.43 | 0.37 / 0.36 / 0.37 | 0.04 / 0.02 / 0.01 |
| 390 | 1.36 / 1.37 / 1.38 | 0.38 / 0.37 / 0.34 | 0.04 / 0.02 / 0.01 |
| 379 | 1.29 / 1.30 / 1.31 | 0.38 / 0.38 / 0.37 | 0.04 / 0.02 / 0.01 |
| 360 | 1.16 / 1.17 / 1.18 | 0.37 / 0.38 / 0.40 | 0.04 / 0.02 / 0.01 |
| 340 | 1.03 / 1.05 / 1.06 | 0.37 / 0.38 / 0.32 | 0.04 / 0.02 / 0.01 |
| 322 | 0.92 / 0.93 / 0.93 | 0.38 / 0.36 / 0.32 | 0.04 / 0.02 / 0.01 |
| 300 | 0.79 / 0.80 / 0.80 | 0.35 / 0.35 / 0.32 | 0.04 / 0.02 / 0.01 |
| 260 | 0.55 / 0.56 / 0.59 | 0.32 / 0.30 / 0.24 | 0.03 / 0.02 / 0.01 |
| 225 | 0.36 / 0.38 / 0.42 | 0.27 / 0.23 / 0.14 | 0.03 / 0.02 / 0.01 |
| 195 | 0.23 / 0.24 / 0.29 | 0.22 / 0.18 / 0.11 | 0.03 / 0.02 / 0.01 |
| 170 | 0.15 / 0.16 / 0.21 | 0.18 / 0.11 / 0.07 | 0.03 / 0.02 / 0.01 |
| 145 | 0.09 / 0.11 / 0.16 | 0.09 / 0.08 / 0.04 | 0.03 / 0.02 / 0.01 |
| 125 | 0.07 / 0.08 / 0.13 | 0.04 / 0.04 / 0.02 | 0.03 / 0.02 / 0.01 |
| 105 | 0.06 / 0.06 / 0.11 | 0.01 / 0.01 / 0.02 | 0.03 / 0.02 / 0.01 |
| 90 | 0.06 / 0.06 / 0.10 | 0.00 / 0.01 / 0.01 | 0.03 / 0.02 / 0.01 |
| 75 | 0.06 / 0.06 / 0.10 | 0.00 / 0.00 / 0.02 | 0.03 / 0.02 / 0.01 |
| 62 | 0.06 / 0.06 / 0.09 | 0.00 / 0.00 / 0.01 | 0.03 / 0.02 / 0.01 |
| 50 | 0.05 / 0.06 / 0.08 | 0.01 / 0.01 / 0.02 | 0.03 / 0.02 / 0.01 |
| 40 | 0.05 / 0.05 / 0.08 | 0.01 / 0.01 / 0.01 | 0.03 / 0.02 / 0.01 |
